# A search for hops corrected by DFT for F1-1: Cs6KTlZn6Au4Cl24

Its self-consistent runs
| Program | Functional | Cutoff (eV) | Cell | Å³/atom | k-points | Energy (eV) | Pressure (GPa) | Largest force (eV/Å) |
| --- | --- | --- | --- | --- | --- | --- | --- | --- |
| VASP | r2scan+rvv10 (charge -1) | 600 | Cs12K2Tl2Zn12Au7Cl48 | 30.257 | 1 | −1286.01691 | 0.431 | 0.1600 |
| VASP | r2scan+rvv10 (charge -1) | 600 | Cs12K2Tl2Zn12Au7Cl48 | 30.257 | 1 | −1286.03884 | 0.418 | 0.0177 |
| VASP | r2scan+rvv10 (charge -1) | 600 | Cs12K2Tl2Zn12Au7Cl48 | 30.257 | 1 | −1285.80027 | 0.559 | 0.1463 |
| VASP | r2scan+rvv10 (charge -1) | 600 | Cs12K2Tl2Zn12Au7Cl48 | 30.257 | 1 | −1285.82185 | 0.546 | 0.0183 |
| VASP | r2scan+rvv10 (charge -1) | 600 | Cs12K2Tl2Zn12Au7Cl48 | 30.257 | 1 | −1285.69741 | 0.562 | 1.1234 |
| VASP | r2scan+rvv10 (charge -1) | 600 | Cs12K2Tl2Zn12Au7Cl48 | 30.257 | 1 | −1285.76966 | 0.481 | 0.2253 |
| VASP | r2scan+rvv10 (charge -1) | 600 | Cs12K2Tl2Zn12Au7Cl48 | 30.257 | 1 | −1285.73677 | 0.453 | 0.0863 |
| VASP | r2scan+rvv10 (charge -1) | 600 | Cs12K2Tl2Zn12Au7Cl48 | 30.257 | 1 | −1285.75998 | 0.351 | 0.0176 |
| VASP | r2scan+rvv10 (charge -1) | 600 | Cs12K2Tl2Zn12Au7Cl48 | 30.257 | 1 | −1285.13335 | 0.518 | 1.5309 |
| VASP | r2scan+rvv10 (charge -1) | 600 | Cs12K2Tl2Zn12Au7Cl48 | 30.257 | 1 | −1285.26856 | 0.734 | 0.4972 |
| VASP | r2scan+rvv10 (charge -1) | 600 | Cs12K2Tl2Zn12Au7Cl48 | 30.257 | 1 | −1285.28782 | 0.363 | 0.1969 |
| VASP | r2scan+rvv10 (charge -1) | 600 | Cs12K2Tl2Zn12Au7Cl48 | 30.257 | 1 | −1285.28714 | 0.342 | 0.0550 |
| VASP | r2scan+rvv10 (charge -1) | 600 | Cs12K2Tl2Zn12Au7Cl48 | 30.257 | 1 | −1285.29369 | 0.382 | 0.1547 |
| VASP | r2scan+rvv10 (charge -1) | 600 | Cs12K2Tl2Zn12Au7Cl48 | 30.257 | 1 | −1285.20208 | 0.463 | 0.5985 |
| VASP | r2scan+rvv10 (charge -1) | 600 | Cs12K2Tl2Zn12Au7Cl48 | 30.257 | 1 | −1285.27473 | 0.429 | 0.1348 |
| VASP | r2scan+rvv10 (charge -1) | 600 | Cs12K2Tl2Zn12Au7Cl48 | 30.257 | 1 | −1285.45278 | 0.513 | 0.4165 |
| VASP | r2scan+rvv10 (charge -1) | 600 | Cs12K2Tl2Zn12Au7Cl48 | 30.257 | 1 | −1285.49363 | 0.562 | 0.1143 |
| VASP | r2scan+rvv10 (charge -1) | 600 | Cs12K2Tl2Zn12Au7Cl48 | 30.257 | 1 | −1285.47195 | 0.505 | 0.7441 |
| VASP | r2scan+rvv10 (charge -1) | 600 | Cs12K2Tl2Zn12Au7Cl48 | 30.257 | 1 | −1285.52168 | 0.472 | 0.1753 |
| VASP | r2scan+rvv10 (charge -1) | 600 | Cs12K2Tl2Zn12Au7Cl48 | 30.257 | 1 | −1285.20206 | 0.409 | 0.5951 |
| VASP | r2scan+rvv10 (charge -1) | 600 | Cs12K2Tl2Zn12Au7Cl48 | 30.257 | 1 | −1285.27692 | 0.398 | 0.1314 |
